# Phonons of ZrNCl in DFT: Zr5Se4Xe12N24Cl12

Calculated with VASP (r²SCAN+rVV10) and phonopy.

## The displacements

| Run | Atom | Displacement (Å) | Energy above the undisplaced cell (meV) | Restoring force over displacement (eV/Å²) | Electronic steps |
| --- | --- | --- | --- | --- | --- |
| 1 | N 1 | 0.0101 0.0019 0.0172 | 3.43 | 15.783 | 12 |
| 2 | N 1 | −0.0100 0.0173 0.0000 | 3.69 | 17.360 | 12 |
| 3 | Cl 19 | 0.0101 0.0019 0.0172 | 1.41 | 6.069 | 12 |
| 4 | Cl 19 | −0.0100 0.0173 0.0000 | 1.04 | 4.134 | 12 |
| 5 | Zr 37 | 0.0101 0.0019 0.0172 | 3.75 | 17.651 | 12 |
| 6 | Zr 37 | −0.0100 0.0173 0.0000 | 4.32 | 20.555 | 12 |
| 7 | N 1 | −0.0101 −0.0019 −0.0172 | 3.26 | 15.501 | 12 |
| 8 | N 1 | 0.0100 −0.0173 0.0000 | 3.69 | 17.366 | 12 |
| 9 | Cl 19 | −0.0101 −0.0019 −0.0172 | 1.51 | 6.345 | 12 |
| 10 | Cl 19 | 0.0100 −0.0173 0.0000 | 1.04 | 4.133 | 12 |
| 11 | Zr 37 | −0.0101 −0.0019 −0.0172 | 3.91 | 18.469 | 12 |
| 12 | Zr 37 | 0.0100 −0.0173 0.0000 | 4.32 | 20.553 | 12 |

## The run that the report quotes

```
DAV:   6    -0.821110860806E+03    0.56514E-03   -0.35499E-03  5528   0.142E-01    0.163E-01
DAV:   7    -0.821110325188E+03    0.53562E-03   -0.44426E-03  7072   0.173E-01    0.104E-01
DAV:   8    -0.821110329788E+03   -0.45999E-05   -0.45608E-04  5768   0.514E-02    0.575E-02
DAV:   9    -0.821110273822E+03    0.55965E-04   -0.23444E-04  6552   0.337E-02    0.171E-02
DAV:  10    -0.821110272497E+03    0.13254E-05   -0.34386E-05  5952   0.195E-02    0.803E-03
DAV:  11    -0.821110277634E+03   -0.51374E-05   -0.12557E-05  5216   0.875E-03    0.332E-03
DAV:  12    -0.821110277948E+03   -0.31380E-06   -0.73577E-07  3384   0.425E-03
   1 F= -.82111028E+03 E0= -.82111028E+03  d E =-.165620E-12
```

```
  FREE ENERGIE OF THE ION-ELECTRON SYSTEM (eV)
  ---------------------------------------------------
  free  energy   TOTEN  =      -821.11027795 eV

  energy  without entropy=     -821.11027795  energy(sigma->0) =     -821.11027795
 POSITION                                       TOTAL-FORCE (eV/Angst)
 -----------------------------------------------------------------------------------
      0.00000      6.24316     -5.47010        -0.029313      0.052130     -0.004328
      1.80225      7.28369      3.75656         0.000792      0.006579     -0.005091
      3.60450      6.24316     -5.47010         0.014653      0.010804     -0.014671
      1.80225      3.12158     -5.47010         0.003974     -0.016468     -0.013526
      3.60450      4.16211      3.75656        -0.004778      0.001115     -0.003099
      5.40674      3.12158     -5.47010         0.001368     -0.003438     -0.003588
      3.60450     -0.00000     -5.47010         0.011858     -0.012424      0.005691
      5.40674      1.04053      3.75656         0.003183     -0.006236     -0.004448
      7.20899     -0.00000     -5.47010        -0.016096     -0.009272      0.006400
     -0.00000      8.32422     -3.75656        -0.022234      0.095519     -0.009912
      1.80225      9.36475      5.47010         0.017000      0.002045      0.007690
     -1.80225      9.36475      5.47010        -0.009875      0.017441      0.004022
      1.80225      5.20264     -3.75656        -0.061586      0.061722      0.015526
      3.60449      6.24316      5.47010        -0.023127      0.038561      0.003981
     -0.00000      6.24316      5.47010         0.012061     -0.004011      0.002432
      3.60449      2.08106     -3.75656         0.011846     -0.021758      0.004244
      5.40674      3.12158      5.47010        -0.009767     -0.014352      0.000552
      1.80224      3.12158      5.47010        -0.002036     -0.013504      0.005858
      1.80225      7.28369     -1.50114        -0.008256      0.013533      0.001510
     -1.80224      7.28369     -1.50114        -0.005023      0.012139      0.011285
      5.40674      7.28369     -1.50114         0.003189      0.001719      0.004801
      3.60450      4.16211     -1.50114         0.006268     -0.003192      0.003609
      0.00000      4.16211     -1.50114        -0.007828      0.008637     -0.006318
      7.20899      4.16211     -1.50114        -0.000499      0.000585      0.001886
      5.40674      1.04053     -1.50114        -0.000381     -0.007287     -0.000052
      1.80225      1.04053     -1.50114         0.003319     -0.005824      0.002131
      9.01123      1.04053     -1.50114        -0.003215     -0.002203     -0.000555
      3.60449      8.32422      1.50114         0.000755      0.002399     -0.002147
     -0.00000      8.32422      1.50114         0.000911      0.001023     -0.002963
     -3.60449      8.32422      1.50114        -0.001868      0.003941     -0.003320
      5.40674      5.20264      1.50114        -0.002201      0.000269     -0.001804
      1.80225      5.20264      1.50114         0.000325     -0.000345     -0.000785
     -1.80225      5.20264      1.50114         0.001558     -0.000938     -0.001942
      7.20898      2.08106      1.50114         0.001125     -0.002493     -0.001907
      3.60449      2.08106      1.50114        -0.001365     -0.001075     -0.001523
     -0.00000      2.08106      1.50114         0.000235     -0.002895     -0.000605
     -0.01000      6.26048     -3.30245         0.203927     -0.356961      0.003730
      1.80225      7.28369      5.92422        -0.025391     -0.019393     -0.010043
      3.60449      6.24316     -3.30245        -0.048781     -0.030126     -0.007194
      1.80225      3.12158     -3.30245        -0.027469      0.068512      0.004962
      3.60449      4.16211      5.92422         0.029098      0.014182      0.013067
      5.40674      3.12158     -3.30245        -0.005549      0.006488     -0.001089
      3.60449      0.00000     -3.30245        -0.045936      0.061958     -0.002381
      5.40674      1.04053      5.92422        -0.005853      0.013163      0.001912
      7.20899      0.00000     -3.30245         0.047394      0.028831      0.008596
      0.00000      8.32422     -5.92422         0.002002     -0.001356     -0.056546
      1.80225      9.36475      3.30245        -0.010045     -0.004243     -0.004317
     -1.80225      9.36475      3.30245         0.008163     -0.012314      0.001222
      1.80225      5.20264     -5.92422        -0.002248     -0.001615      0.051992
      3.60449      6.24316      3.30245         0.002147     -0.004115     -0.002541
      0.00000      6.24316      3.30245        -0.006081      0.005577      0.002787
      3.60449      2.08105     -5.92422        -0.007829      0.012674     -0.001598
      5.40674      3.12158      3.30245         0.005950      0.006876      0.002499
      1.80225      3.12158      3.30245         0.001526      0.009417     -0.004093
 -----------------------------------------------------------------------------------
    total drift:                                0.001915      0.001946     -0.002165
```

## Frequencies at the wave vectors that the supercell holds, in THz

(0.000, 0.333, 0.000): 3.29 3.52 4.68 5.01 5.01 5.50 5.63 5.82 6.86 7.51 8.16 8.99 13.83 14.05 15.70 17.93 20.55 21.41

(0.333, 0.000, 0.333): 3.32 3.46 4.57 4.96 5.09 5.56 5.68 5.82 7.04 7.27 8.12 9.10 13.84 14.05 15.66 17.93 20.58 21.37

(0.333, 0.333, 0.333): 4.93 4.95 5.36 5.40 5.63 5.71 6.38 6.61 6.70 7.59 8.64 8.64 12.34 13.88 13.88 18.52 20.88 20.89

Further known sources of error: the phonons' missing dipole–dipole term.
